# Searches of neighbouring compositions: BaSrV3PbO9

DFT here is VASP in r²SCAN+rVV10. “The potential” is a learned interatomic potential.

BaSrV4Pb2O12, as DFT relaxed it:
Pm; a 5.993, b 3.919, c 12.651, α 90.0, β 94.7, γ 90.0
Ba 1b 0.372 0.500 0.846
Sr 1a 0.609 0.000 0.148
V 1a 0.902 0.000 0.923
V 1b 0.083 0.500 0.083
V 1b 0.454 0.500 0.580
V 1a 0.498 0.000 0.402
Pb 1b 0.984 0.500 0.357
Pb 1a 0.968 0.000 0.633
O 1b 0.657 0.500 0.680
O 1a 0.768 0.000 0.343
O 1b 0.538 0.500 0.437
O 1a 0.416 0.000 0.546
O 1a 0.619 0.000 0.931
O 1a 0.039 0.000 0.061
O 1a 0.300 0.000 0.301
O 1a 0.067 0.000 0.809
O 1b 0.188 0.500 0.642
O 1b 0.368 0.500 0.089
O 1b 0.882 0.500 0.183
O 1b 0.957 0.500 0.942
Ba has 8 O at 2.63–3.08 Å; Sr has 8 O at 2.51–2.89 Å; V has 5 O at 1.67–2.02 Å, not counting any longer bonds; Pb has 3 O at 2.24–2.36 Å.

The relaxation of BaSrV4Pb2O12 on the coarser k-mesh, printed by the script:
step   energy/eV  volume/Å³  force/(eV/Å)  pressure/GPa  cycles
   1  -342.53943    296.088        0.3855         0.336      27
   2  -342.51836    302.036        0.3888        -0.723      15
   3  -342.57525     295.98         0.106         0.159      14
   4  -342.57456    296.083        0.0733         0.091      13
   5  -342.57727    296.201        0.0222         0.034      16
   6  -342.57695    296.114        0.0121         0.072      19

VASP's OSZICAR for BaSrV4Pb2O12, on the final 6×4×2 k-mesh:
       N       E                     dE             d eps       ncg     rms          rms(c)
DAV:   1     0.489251217263E+04    0.48925E+04   -0.76383E+04 12174   0.236E+03
DAV:   2     0.108813089203E+04   -0.38044E+04   -0.35994E+04 14448   0.118E+03
DAV:   3    -0.779583754914E+02   -0.11661E+04   -0.10960E+04 19120   0.709E+02
DAV:   4    -0.386317736997E+03   -0.30836E+03   -0.29049E+03 21510   0.441E+02
DAV:   5    -0.448687326250E+03   -0.62370E+02   -0.60540E+02 21888   0.234E+02
DAV:   6    -0.460582044292E+03   -0.11895E+02   -0.11522E+02 21888   0.104E+02    0.516E+01
DAV:   7    -0.344896311496E+03    0.11569E+03   -0.72374E+01 19072   0.113E+02    0.256E+01
DAV:   8    -0.345126825645E+03   -0.23051E+00   -0.72000E+01 21096   0.664E+01    0.299E+01
DAV:   9    -0.341606079275E+03    0.35207E+01   -0.20732E+01 20472   0.545E+01    0.199E+01
DAV:  10    -0.341947394469E+03   -0.34132E+00   -0.25457E+00 21016   0.182E+01    0.176E+01
DAV:  11    -0.342468152952E+03   -0.52076E+00   -0.12562E+00 21080   0.109E+01    0.126E+01
DAV:  12    -0.342245701689E+03    0.22245E+00   -0.22855E+00 20720   0.138E+01    0.558E+00
DAV:  13    -0.342480353869E+03   -0.23465E+00   -0.47171E-01 21192   0.861E+00    0.270E+00
DAV:  14    -0.342571679419E+03   -0.91326E-01   -0.19957E-01 20776   0.485E+00    0.901E-01
DAV:  15    -0.342575873381E+03   -0.41940E-02   -0.43086E-02 21152   0.202E+00    0.684E-01
DAV:  16    -0.342578049431E+03   -0.21760E-02   -0.82978E-03 21752   0.898E-01    0.376E-01
DAV:  17    -0.342578987102E+03   -0.93767E-03   -0.54753E-03 21616   0.733E-01    0.200E-01
DAV:  18    -0.342579090146E+03   -0.10304E-03   -0.14725E-03 21504   0.429E-01    0.937E-02
DAV:  19    -0.342579091139E+03   -0.99299E-06   -0.45775E-04 20144   0.197E-01    0.652E-02
DAV:  20    -0.342579147583E+03   -0.56445E-04   -0.14248E-04 18416   0.136E-01    0.442E-02
DAV:  21    -0.342579148376E+03   -0.79233E-06   -0.48326E-05 14992   0.988E-02
   1 F= -.34257915E+03 E0= -.34257915E+03  d E =-.748129E-47  mag=     3.9998

BaSrV4PbO11, as DFT relaxed it:
C2; a 24.168, b 5.670, c 7.743, α 90.0, β 98.8, γ 90.0
Ba 4c 0.012 0.856 0.255
Sr 4c 0.294 0.143 0.895
V 4c 0.152 0.185 0.319
V 4c 0.433 0.856 0.977
V 4c 0.067 0.343 0.541
V 4c 0.156 0.191 0.825
Pb 4c 0.196 0.671 0.595
O 4c 0.154 0.892 0.295
O 2b 0.000 0.173 0.500
O 4c 0.064 0.636 0.558
O 4c 0.284 0.862 0.635
O 4c 0.424 0.805 0.715
O 4c 0.140 0.214 0.566
O 4c 0.438 0.147 0.000
O 4c 0.356 0.774 0.934
O 4c 0.189 0.929 0.857
O 2a 0.000 0.181 0.000
O 4c 0.289 0.914 0.166
O 4c 0.423 0.742 0.211
Ba has 8 O at 2.66–3.05 Å; Sr has 7 O at 2.48–2.79 Å; V has 5 O at 1.66–2.04 Å, not counting any longer bonds; Pb has 5 O at 2.34–2.70 Å.

The relaxation of BaSrV4PbO11 on the coarser k-mesh, printed by the script:
step   energy/eV  volume/Å³  force/(eV/Å)  pressure/GPa  cycles
   1  -556.89132    532.095         0.322        -0.021      26
   2  -556.90114    521.504        0.3688         1.041      15
   3  -557.00498    524.473        0.2035         0.094      15
   4  -557.02179    525.602        0.1108        -0.147      13
   5  -557.02496    524.269        0.0315         0.076      16

VASP's OSZICAR for BaSrV4PbO11, on the final 4×3×2 k-mesh:
       N       E                     dE             d eps       ncg     rms          rms(c)
DAV:   1     0.904679801030E+04    0.90468E+04   -0.13009E+05 10088   0.227E+03
DAV:   2     0.207175830790E+04   -0.69750E+04   -0.66197E+04 12928   0.125E+03
DAV:   3    -0.272565852547E+02   -0.20990E+04   -0.19828E+04 17608   0.782E+02
DAV:   4    -0.608116169666E+03   -0.58086E+03   -0.54503E+03 18620   0.484E+02
DAV:   5    -0.742759192797E+03   -0.13464E+03   -0.13045E+03 18816   0.243E+02
DAV:   6    -0.772190879300E+03   -0.29432E+02   -0.28615E+02 18768   0.129E+02    0.730E+01
DAV:   7    -0.559131221464E+03    0.21306E+03   -0.17539E+02 17224   0.124E+02    0.355E+01
DAV:   8    -0.554457663663E+03    0.46736E+01   -0.15560E+02 18624   0.768E+01    0.304E+01
DAV:   9    -0.556019141613E+03   -0.15615E+01   -0.31553E+01 16368   0.703E+01    0.248E+01
DAV:  10    -0.556617816458E+03   -0.59867E+00   -0.71849E+00 18640   0.169E+01    0.171E+01
DAV:  11    -0.556795995345E+03   -0.17818E+00   -0.47592E+00 18768   0.122E+01    0.686E+00
DAV:  12    -0.557036502482E+03   -0.24051E+00   -0.10928E+00 18696   0.803E+00    0.312E+00
DAV:  13    -0.557004337932E+03    0.32165E-01   -0.38613E-01 17936   0.490E+00    0.131E+00
DAV:  14    -0.557013159270E+03   -0.88213E-02   -0.12588E-01 18800   0.242E+00    0.111E+00
DAV:  15    -0.557018724945E+03   -0.55657E-02   -0.66566E-02 18256   0.142E+00    0.641E-01
DAV:  16    -0.557024323820E+03   -0.55989E-02   -0.24232E-02 18432   0.889E-01    0.223E-01
DAV:  17    -0.557025014965E+03   -0.69115E-03   -0.80638E-03 18776   0.451E-01    0.139E-01
DAV:  18    -0.557025348459E+03   -0.33349E-03   -0.36506E-03 18624   0.273E-01    0.668E-02
DAV:  19    -0.557025516279E+03   -0.16782E-03   -0.13926E-03 14824   0.177E-01    0.341E-02
DAV:  20    -0.557025583125E+03   -0.66846E-04   -0.56114E-04  9136   0.788E-02    0.171E-02
DAV:  21    -0.557025597783E+03   -0.14657E-04   -0.24936E-04  8688   0.667E-02    0.747E-03
DAV:  22    -0.557025608222E+03   -0.10439E-04   -0.11713E-04  8448   0.522E-02    0.464E-03
DAV:  23    -0.557025614859E+03   -0.66372E-05   -0.55195E-05  8448   0.412E-02
   1 F= -.55702561E+03 E0= -.55702561E+03  d E =-.567716E-83  mag=     8.0000

Ba2Sr2V5PbO15, as DFT relaxed it:
P4mm; a 3.876, b 3.876, c 19.388, α 90.0, β 90.0, γ 90.0
Ba 1a 0.000 0.000 0.301
Ba 1a 0.000 0.000 0.900
Sr 1a 0.000 0.000 0.100
Sr 1a 0.000 0.000 0.502
V 1b 0.500 0.500 0.003
V 1b 0.500 0.500 0.198
V 1b 0.500 0.500 0.403
V 1b 0.500 0.500 0.599
V 1b 0.500 0.500 0.798
Pb 1a 0.000 0.000 0.698
O 1b 0.500 0.500 0.100
O 1b 0.500 0.500 0.300
O 1b 0.500 0.500 0.502
O 1b 0.500 0.500 0.696
O 1b 0.500 0.500 0.901
O 2c 0.500 0.000 0.004
O 2c 0.500 0.000 0.197
O 2c 0.500 0.000 0.405
O 2c 0.500 0.000 0.598
O 2c 0.500 0.000 0.797
Ba has 12 O at 2.74–2.80 Å; Sr has 12 O at 2.69–2.74 Å; V has 6 O at 1.87–2.02 Å; Pb has 12 O at 2.72–2.75 Å.

The relaxation of Ba2Sr2V5PbO15 on the coarser k-mesh, printed by the script:
step   energy/eV  volume/Å³  force/(eV/Å)  pressure/GPa  cycles
   1  -387.27828    288.539        0.1015         1.703      38
   2  -387.28674    291.005        0.3523         0.233      21
   3  -387.29274    292.383        0.1213        -0.846      20
   4   -387.2983    290.982        0.0231         0.096       5
   5   -387.2812    290.982        0.1052          0.11      32
   6   -387.2836     291.19        0.0516         0.004      27
   7  -387.28301    291.326        0.0534        -0.093      30
   8  -387.28403    291.217        0.0198        -0.034      20

VASP's OSZICAR for Ba2Sr2V5PbO15, on the final 9×9×2 k-mesh:
       N       E                     dE             d eps       ncg     rms          rms(c)
DAV:   1     0.566784671803E+04    0.56678E+04   -0.94683E+04 18216   0.232E+03
DAV:   2     0.112130215807E+04   -0.45465E+04   -0.42832E+04 22544   0.121E+03
DAV:   3    -0.137569183432E+03   -0.12589E+04   -0.11775E+04 30904   0.707E+02
DAV:   4    -0.460831361161E+03   -0.32326E+03   -0.30314E+03 32304   0.416E+02
DAV:   5    -0.526775090669E+03   -0.65944E+02   -0.64210E+02 32584   0.200E+02
DAV:   6    -0.539637487866E+03   -0.12862E+02   -0.12522E+02 32640   0.943E+01    0.538E+01
DAV:   7    -0.399032761797E+03    0.14060E+03   -0.87883E+01 28888   0.999E+01    0.319E+01
DAV:   8    -0.389763683489E+03    0.92691E+01   -0.13096E+02 31144   0.773E+01    0.285E+01
DAV:   9    -0.389047764668E+03    0.71592E+00   -0.34434E+01 31072   0.535E+01    0.242E+01
DAV:  10    -0.388194331334E+03    0.85343E+00   -0.38243E+00 32288   0.202E+01    0.216E+01
DAV:  11    -0.387869236375E+03    0.32509E+00   -0.71584E-01 31656   0.722E+00    0.199E+01
DAV:  12    -0.388310666418E+03   -0.44143E+00   -0.28143E+00 29336   0.131E+01    0.202E+01
DAV:  13    -0.388403139093E+03   -0.92473E-01   -0.98655E+00 29888   0.169E+01    0.165E+01
DAV:  14    -0.387295974696E+03    0.11072E+01   -0.43924E+00 30056   0.183E+01    0.743E+00
DAV:  15    -0.387309661336E+03   -0.13687E-01   -0.12885E+00 30312   0.129E+01    0.496E+00
DAV:  16    -0.387316139807E+03   -0.64785E-02   -0.53554E-01 31120   0.972E+00    0.531E+00
DAV:  17    -0.387331096752E+03   -0.14957E-01   -0.11293E-01 32064   0.409E+00    0.490E+00
DAV:  18    -0.387307686915E+03    0.23410E-01   -0.53838E-02 32384   0.211E+00    0.345E+00
DAV:  19    -0.387294187639E+03    0.13499E-01   -0.69123E-02 30992   0.290E+00    0.218E+00
DAV:  20    -0.387311048132E+03   -0.16860E-01   -0.62911E-02 30832   0.186E+00    0.132E+00
DAV:  21    -0.387300319631E+03    0.10729E-01   -0.33695E-02 31104   0.221E+00    0.802E-01
DAV:  22    -0.387300411911E+03   -0.92281E-04   -0.11396E-02 32272   0.887E-01    0.433E-01
DAV:  23    -0.387301231937E+03   -0.82003E-03   -0.41176E-03 32072   0.445E-01    0.230E-01
DAV:  24    -0.387301761463E+03   -0.52953E-03   -0.37199E-03 30128   0.714E-01    0.336E-01
DAV:  25    -0.387301942780E+03   -0.18132E-03   -0.20443E-03 30376   0.397E-01    0.172E-01
DAV:  26    -0.387301972931E+03   -0.30151E-04   -0.65075E-04 29664   0.212E-01    0.110E-01
DAV:  27    -0.387302001104E+03   -0.28173E-04   -0.28632E-04 28464   0.141E-01    0.983E-02
DAV:  28    -0.387302016481E+03   -0.15377E-04   -0.15381E-04 19368   0.114E-01    0.711E-02
DAV:  29    -0.387301983507E+03    0.32975E-04   -0.66411E-05 20184   0.146E-01    0.450E-02
DAV:  30    -0.387301985696E+03   -0.21887E-05   -0.49833E-05 17736   0.617E-02
   1 F= -.38730199E+03 E0= -.38728399E+03  d E =-.359837E-01  mag=     4.9987

The lowest states of the two searches for Ba2Sr2V5Pb2O16, in the potential:
group  atoms  Å³/atom  meV/atom
P1        54    12.37       0.0
P1        54    12.38       0.4
P1        54    12.37       0.4
P1        54    12.37       0.7
P1        54    12.36       0.7
P1        54    12.36       0.8
P1        54    12.31       1.2
P1        54    12.31       2.7
P1        54    12.27       2.8
P1        54    12.31       2.8
P1        54    12.36       3.0
P1        54    12.32       3.1

The lowest of them:
P1; a 3.980, b 7.736, c 21.791, α 95.1, β 91.7, γ 90.0
Ba 0.551 0.816 0.273
Ba 0.487 0.232 0.921
Ba 0.552 0.320 0.273
Ba 0.487 0.729 0.921
Sr 0.443 0.188 0.746
Sr 0.517 0.772 0.097
Sr 0.443 0.685 0.746
Sr 0.517 0.277 0.097
V 0.034 0.046 0.184
V 0.005 0.003 0.012
V 0.110 0.092 0.367
V 0.893 0.914 0.655
V 0.965 0.958 0.831
V 0.031 0.546 0.185
V 0.002 0.503 0.010
V 0.109 0.592 0.366
V 0.892 0.414 0.654
V 0.973 0.457 0.828
Pb 0.292 0.141 0.563
Pb 0.711 0.864 0.458
Pb 0.290 0.640 0.562
Pb 0.712 0.366 0.459
O 0.035 0.113 0.455
O 0.017 0.025 0.101
O 0.472 0.915 0.658
O 0.531 0.046 0.185
O 0.032 0.787 0.183
O 0.532 0.091 0.365
O 0.983 0.163 0.654
O 0.025 0.843 0.369
O 0.478 0.957 0.827
O 0.972 0.936 0.744
O 0.043 0.068 0.273
O 0.969 0.892 0.567
O 0.970 0.217 0.830
O 0.003 0.764 0.011
O 0.990 0.979 0.915
O 0.503 0.003 0.013
O 0.033 0.615 0.456
O 0.017 0.524 0.094
O 0.469 0.413 0.655
O 0.532 0.546 0.183
O 0.032 0.305 0.183
O 0.533 0.592 0.368
O 0.982 0.664 0.654
O 0.026 0.342 0.369
O 0.471 0.457 0.827
O 0.969 0.435 0.741
O 0.043 0.569 0.277
O 0.970 0.391 0.565
O 0.970 0.698 0.830
O 0.003 0.242 0.011
O 0.988 0.481 0.925
O 0.503 0.503 0.012
Ba has 12 O at 2.73–3.00 Å; Sr has 12 O at 2.61–2.98 Å; V has 5 or 6 O at 1.68–2.10 Å, not counting any longer bonds; Pb has 4 O at 2.31–2.54 Å.

The lowest states of the two searches for BaSrV4PbO11, in the potential:
group  atoms  Å³/atom  meV/atom
C2        36    14.78       0.0
C2        36    14.84       0.5
Cm        18    14.67       2.0
Cm        18    14.83       4.1
P1        36    14.99       4.4
P1        18    14.31       5.6
P1        36    15.07       6.5
P1        36    14.29      15.4
P1        36    14.35      16.6
P1        36    14.30      16.7
P1        36    14.22      17.3
P1        36    14.34      17.4

The lowest of them:
C2; a 24.853, b 5.640, c 7.676, α 90.0, β 98.4, γ 90.0
Ba 4c 0.006 0.873 0.252
Sr 4c 0.290 0.135 0.893
V 4c 0.152 0.182 0.318
V 4c 0.432 0.857 0.973
V 4c 0.068 0.342 0.537
V 4c 0.156 0.194 0.826
Pb 4c 0.200 0.657 0.593
O 4c 0.160 0.894 0.293
O 2b 0.000 0.183 0.500
O 4c 0.062 0.635 0.545
O 4c 0.283 0.858 0.631
O 4c 0.423 0.778 0.716
O 4c 0.140 0.222 0.566
O 4c 0.440 0.148 0.988
O 4c 0.356 0.790 0.932
O 4c 0.187 0.933 0.862
O 2a 0.000 0.192 0.000
O 4c 0.288 0.911 0.167
O 4c 0.422 0.741 0.210
Ba has 8 O at 2.61–2.92 Å; Sr has 7 O at 2.46–2.77 Å; V has 5 O at 1.65–2.02 Å, not counting any longer bonds; Pb has 5 O at 2.29–2.72 Å.

The lowest states of the two searches for BaSr2V5Pb2O15, in the potential:
group   atoms  Å³/atom  meV/atom
Pm         50    11.57       0.0
P4/mmm     25    11.44       0.6
P4mm       25    11.44       0.7
P4mm       25    11.44       0.7
Amm2       50    11.43       0.7
P4mm       50    11.44       0.7
P4mm       50    11.43       0.7
P4mm       50    11.44       0.7
P4mm       50    11.44       0.8
P4mm       50    11.44       1.2
Amm2       50    11.44       1.2
Amm2       50    11.44       1.3

The lowest of them:
Pm; a 3.874, b 3.861, c 38.676, α 90.0, β 90.0, γ 90.0
Ba 1b 0.027 0.500 0.200
Ba 1b 0.028 0.500 0.901
Sr 1b 0.027 0.500 0.300
Sr 1b 0.028 0.500 0.398
Sr 1b 0.028 0.500 0.001
Sr 1b 0.030 0.500 0.801
V 1a 0.528 0.000 0.050
V 1a 0.527 0.000 0.150
V 1a 0.527 0.000 0.251
V 1a 0.526 0.000 0.349
V 1a 0.535 0.000 0.447
V 1a 0.572 0.000 0.548
V 1a 0.572 0.000 0.651
V 1a 0.537 0.000 0.753
V 1a 0.528 0.000 0.850
V 1a 0.528 0.000 0.952
Pb 1b 0.096 0.500 0.497
Pb 1b 0.028 0.500 0.100
Pb 1b 0.120 0.500 0.600
Pb 1b 0.097 0.500 0.703
O 1a 0.502 0.000 0.498
O 1a 0.528 0.000 0.099
O 1a 0.527 0.000 0.200
O 1a 0.528 0.000 0.301
O 1a 0.528 0.000 0.398
O 1b 0.528 0.500 0.050
O 1b 0.527 0.500 0.149
O 1b 0.527 0.500 0.252
O 1b 0.527 0.500 0.349
O 1b 0.522 0.500 0.447
O 1a 0.028 0.000 0.050
O 1a 0.027 0.000 0.149
O 1a 0.027 0.000 0.252
O 1a 0.027 0.000 0.349
O 1a 0.024 0.000 0.447
O 1a 0.528 0.000 0.001
O 1a 0.491 0.000 0.600
O 1a 0.503 0.000 0.701
O 1a 0.529 0.000 0.801
O 1a 0.529 0.000 0.901
O 1b 0.484 0.500 0.549
O 1b 0.485 0.500 0.651
O 1b 0.524 0.500 0.752
O 1b 0.528 0.500 0.849
O 1b 0.528 0.500 0.953
O 1a 0.004 0.000 0.549
O 1a 0.005 0.000 0.651
O 1a 0.026 0.000 0.753
O 1a 0.029 0.000 0.849
O 1a 0.028 0.000 0.953
Ba has 12 O at 2.73–2.78 Å; Sr has 12 O at 2.69–2.74 Å; V has 5 or 6 O at 1.68–2.01 Å, not counting any longer bonds; Pb has 8 to 12 O at 2.41–2.94 Å.

The lowest states of the two searches for Ba2SrV5Pb2O15, in the potential:
group  atoms  Å³/atom  meV/atom
Pm        50    12.18       0.0
Pm        50    12.18       0.0
Pc        50    12.19       0.1
Pma2      50    12.15       0.1
P2        50    12.19       0.2
P2        50    12.19       0.2
P1        50    12.17       0.3
Pm        50    11.97       0.8
P1        50    12.16       1.3
P1        50    12.16       1.3
Pm        50    11.89       1.7
P1        50    12.16       2.5

The lowest of them:
Pm; a 4.032, b 7.768, c 19.451, α 90.0, β 90.0, γ 90.0
Ba 2c 0.066 0.751 0.299
Ba 2c 0.071 0.750 0.498
Sr 2c 0.053 0.749 0.692
V 1b 0.514 0.500 0.994
V 1b 0.522 0.500 0.196
V 1b 0.565 0.500 0.398
V 1b 0.573 0.500 0.601
V 1b 0.519 0.500 0.793
V 1a 0.514 0.000 0.994
V 1a 0.522 0.000 0.195
V 1a 0.577 0.000 0.394
V 1a 0.560 0.000 0.597
V 1a 0.520 0.000 0.792
Pb 2c 0.961 0.750 0.095
Pb 2c 0.959 0.750 0.893
O 1b 0.613 0.500 0.095
O 1b 0.576 0.500 0.298
O 1b 0.573 0.500 0.491
O 1b 0.586 0.500 0.698
O 1b 0.613 0.500 0.894
O 1b 0.103 0.500 0.994
O 1b 0.106 0.500 0.196
O 1b 0.075 0.500 0.396
O 1b 0.070 0.500 0.601
O 1b 0.102 0.500 0.793
O 2c 0.614 0.750 0.994
O 2c 0.604 0.749 0.195
O 2c 0.569 0.762 0.398
O 2c 0.568 0.739 0.598
O 2c 0.607 0.751 0.792
O 1a 0.613 0.000 0.094
O 1a 0.577 0.000 0.294
O 1a 0.576 0.000 0.504
O 1a 0.589 0.000 0.694
O 1a 0.612 0.000 0.893
O 1a 0.103 0.000 0.993
O 1a 0.105 0.000 0.193
O 1a 0.068 0.000 0.397
O 1a 0.081 0.000 0.602
O 1a 0.105 0.000 0.789
Ba has 12 O at 2.71–2.97 Å; Sr has 12 O at 2.62–2.96 Å; V has 5 or 6 O at 1.66–2.15 Å, not counting any longer bonds; Pb has 8 O at 2.39–2.87 Å.

The lowest states of the two searches for Ba2Sr2V5PbO15, in the potential:
group   atoms  Å³/atom  meV/atom
P4mm       25    11.54       0.0
P4mm       25    11.54       0.0
P4mm       50    11.54       0.0
P4/mmm     25    11.54       0.0
Pmm2       50    11.54       0.2
P4mm       50    11.54       0.3
Amm2       50    11.54       0.4
Pmm2       50    11.54       0.4
Pmm2       50    11.54       0.5
Pmma       50    11.54       0.6
P4mm       25    11.54       0.6
Pmm2       50    11.54       0.6

The lowest of them:
P4mm; a 3.866, b 3.866, c 19.306, α 90.0, β 90.0, γ 90.0
Ba 1a 0.000 0.000 0.301
Ba 1a 0.000 0.000 0.900
Sr 1a 0.000 0.000 0.100
Sr 1a 0.000 0.000 0.501
V 1b 0.500 0.500 0.002
V 1b 0.500 0.500 0.198
V 1b 0.500 0.500 0.403
V 1b 0.500 0.500 0.599
V 1b 0.500 0.500 0.798
Pb 1a 0.000 0.000 0.699
O 1b 0.500 0.500 0.100
O 1b 0.500 0.500 0.300
O 1b 0.500 0.500 0.501
O 1b 0.500 0.500 0.698
O 1b 0.500 0.500 0.900
O 2c 0.500 0.000 0.003
O 2c 0.500 0.000 0.197
O 2c 0.500 0.000 0.404
O 2c 0.500 0.000 0.598
O 2c 0.500 0.000 0.797
Ba has 12 O at 2.73–2.78 Å; Sr has 12 O at 2.69–2.73 Å; V has 6 O at 1.88–1.98 Å; Pb has 12 O at 2.71–2.74 Å.

The lowest states of the two searches for BaSrV4Pb2O12, in the potential:
group  atoms  Å³/atom  meV/atom
Pm        20    14.80       0.0
Pm        20    14.81       0.0
Pm        40    14.83       5.7
Pm        40    14.83       5.7
P-1       40    15.22       6.1
Cm        40    14.79       6.6
Cm        40    12.06       8.0
Pm        40    14.97       8.1
P1        60    12.03       8.2
P-1       40    15.23       8.7
Cm        40    11.97       8.9
C2        40    11.98       9.9

The lowest of them:
Pm; a 6.004, b 3.915, c 12.641, α 90.0, β 94.8, γ 90.0
Ba 1b 0.634 0.500 0.155
Sr 1a 0.384 0.000 0.851
V 1a 0.098 0.000 0.078
V 1b 0.916 0.500 0.916
V 1b 0.548 0.500 0.420
V 1a 0.501 0.000 0.597
Pb 1b 0.024 0.500 0.641
Pb 1a 0.024 0.000 0.367
O 1b 0.350 0.500 0.320
O 1a 0.229 0.000 0.657
O 1b 0.455 0.500 0.562
O 1a 0.594 0.000 0.455
O 1a 0.380 0.000 0.071
O 1a 0.964 0.000 0.938
O 1a 0.693 0.000 0.699
O 1a 0.932 0.000 0.192
O 1b 0.815 0.500 0.357
O 1b 0.632 0.500 0.910
O 1b 0.117 0.500 0.816
O 1b 0.041 0.500 0.058
Ba has 8 O at 2.65–3.10 Å; Sr has 8 O at 2.53–2.84 Å; V has 5 O at 1.66–2.02 Å, not counting any longer bonds; Pb has 3 O at 2.23–2.32 Å.
